# Phonons of Zn3H2I4 in DFT: Zn4HI7

Calculated with VASP (r²SCAN+rVV10) and phonopy.

## The displacements

| Run | Atom | Displacement (Å) | Energy above the undisplaced cell (meV) | Restoring force over displacement (eV/Å²) | Electronic steps |
| --- | --- | --- | --- | --- | --- |
| 1 | H 1 | −0.0139 −0.0144 −0.0001 | 0.01 | 1.253 | 30 |
| 2 | H 1 | −0.0139 0.0144 0.0001 | 2.18 | 10.608 | 28 |
| 3 | H 1 | 0.0000 0.0032 −0.0197 | 2.31 | 3.642 | 16 |
| 4 | H 4 | −0.0139 −0.0144 −0.0001 | 2.01 | 10.680 | 20 |
| 5 | H 4 | −0.0139 0.0144 0.0001 | 0.07 | 1.260 | 16 |
| 6 | H 4 | 0.0000 0.0032 −0.0197 | −0.81 | 3.701 | 45 |
| 7 | Zn 13 | −0.0139 −0.0144 −0.0001 | 0.88 | 7.530 | 16 |
| 8 | Zn 13 | −0.0139 0.0144 0.0001 | 0.84 | 7.563 | 31 |
| 9 | Zn 13 | 0.0000 0.0032 −0.0197 | 1.28 | 6.193 | 32 |
| 10 | Zn 16 | −0.0139 −0.0144 −0.0001 | 1.18 | 4.310 | 16 |
| 11 | Zn 16 | −0.0139 0.0144 0.0001 | 0.64 | 7.345 | 13 |
| 12 | Zn 16 | 0.0000 0.0032 −0.0197 | 1.09 | 6.264 | 20 |
| 13 | Zn 19 | −0.0139 −0.0144 −0.0001 | 2.20 | 7.128 | 28 |
| 14 | Zn 19 | −0.0139 0.0144 0.0001 | 0.56 | 5.096 | 54 |
| 15 | Zn 19 | 0.0000 0.0032 −0.0197 | 1.13 | 6.336 | 16 |
| 16 | I 31 | −0.0139 −0.0144 −0.0001 | 0.69 | 5.001 | 27 |
| 17 | I 31 | −0.0139 0.0144 0.0001 | 1.10 | 1.794 | 18 |
| 18 | I 31 | 0.0000 0.0032 −0.0197 | 2.96 | 5.839 | 20 |
| 19 | I 34 | −0.0139 −0.0144 −0.0001 | 0.61 | 6.087 | 23 |
| 20 | I 34 | −0.0139 0.0144 0.0001 | 1.01 | 1.993 | 21 |
| 21 | I 34 | 0.0000 0.0032 −0.0197 | −0.69 | 5.820 | 12 |
| 22 | I 37 | −0.0139 −0.0144 −0.0001 | 0.53 | 1.985 | 38 |
| 23 | I 37 | −0.0139 0.0144 0.0001 | 0.53 | 6.015 | 15 |
| 24 | I 37 | 0.0000 0.0032 −0.0197 | 2.27 | 5.508 | 17 |
| 25 | I 40 | −0.0139 −0.0144 −0.0001 | 1.09 | 1.791 | 30 |
| 26 | I 40 | −0.0139 0.0144 0.0001 | 0.65 | 5.007 | 91 |
| 27 | I 40 | 0.0000 0.0032 −0.0197 | −0.59 | 6.002 | 30 |
| 28 | H 1 | 0.0139 0.0144 0.0001 | 0.17 | 1.207 | 17 |
| 29 | H 1 | 0.0139 −0.0144 −0.0001 | 1.96 | 10.466 | 25 |
| 30 | H 1 | −0.0000 −0.0032 0.0197 | −0.84 | 3.708 | 21 |
| 31 | H 4 | 0.0139 0.0144 0.0001 | 2.01 | 10.459 | 22 |
| 32 | H 4 | 0.0139 −0.0144 −0.0001 | 0.32 | 1.213 | 18 |
| 33 | H 4 | −0.0000 −0.0032 0.0197 | 2.28 | 3.631 | 19 |
| 34 | Zn 13 | 0.0139 0.0144 0.0001 | 2.27 | 8.464 | 31 |
| 35 | Zn 13 | 0.0139 −0.0144 −0.0001 | 2.32 | 8.464 | 29 |
| 36 | Zn 13 | −0.0000 −0.0032 0.0197 | 1.34 | 6.174 | 24 |
| 37 | Zn 16 | 0.0139 0.0144 0.0001 | 0.52 | 5.245 | 16 |
| 38 | Zn 16 | 0.0139 −0.0144 −0.0001 | 2.07 | 7.121 | 16 |
| 39 | Zn 16 | −0.0000 −0.0032 0.0197 | 1.12 | 5.426 | 20 |
| 40 | Zn 19 | 0.0139 0.0144 0.0001 | 0.60 | 7.265 | 17 |
| 41 | Zn 19 | 0.0139 −0.0144 −0.0001 | 1.13 | 4.403 | 26 |
| 42 | Zn 19 | −0.0000 −0.0032 0.0197 | 1.01 | 5.351 | 27 |
| 43 | I 31 | 0.0139 0.0144 0.0001 | 1.29 | 4.896 | 26 |
| 44 | I 31 | 0.0139 −0.0144 −0.0001 | −0.60 | 1.799 | 17 |
| 45 | I 31 | −0.0000 −0.0032 0.0197 | −0.62 | 6.147 | 22 |
| 46 | I 34 | 0.0139 0.0144 0.0001 | 1.80 | 5.950 | 21 |
| 47 | I 34 | 0.0139 −0.0144 −0.0001 | −0.22 | 1.957 | 16 |
| 48 | I 34 | −0.0000 −0.0032 0.0197 | 2.11 | 5.438 | 28 |
| 49 | I 37 | 0.0139 0.0144 0.0001 | −0.23 | 1.953 | 13 |
| 50 | I 37 | 0.0139 −0.0144 −0.0001 | 1.67 | 6.062 | 20 |
| 51 | I 37 | −0.0000 −0.0032 0.0197 | −0.12 | 5.682 | 16 |
| 52 | I 40 | 0.0139 0.0144 0.0001 | −0.65 | 1.779 | 17 |
| 53 | I 40 | 0.0139 −0.0144 −0.0001 | 0.69 | 4.912 | 12 |
| 54 | I 40 | −0.0000 −0.0032 0.0197 | 2.76 | 5.854 | 20 |

## The run that the report quotes

```
DAV:  14    -0.802340333663E+03   -0.38346E-04   -0.25084E-04   808   0.290E-01    0.609E-02
DAV:  15    -0.802340345952E+03   -0.12289E-04   -0.50544E-05   568   0.811E-02    0.612E-02
DAV:  16    -0.802340359136E+03   -0.13184E-04   -0.70831E-06   416   0.112E-01    0.600E-02
DAV:  17    -0.802340410590E+03   -0.51454E-04   -0.52905E-05   656   0.298E-01    0.670E-02
DAV:  18    -0.802340466539E+03   -0.55949E-04   -0.85705E-05   768   0.231E-01    0.813E-02
DAV:  19    -0.802340466777E+03   -0.23757E-06   -0.29513E-05   528   0.316E-02    0.827E-02
DAV:  20    -0.802340465577E+03    0.11994E-05   -0.45139E-07   296   0.960E-03
   1 F= -.80234047E+03 E0= -.80234047E+03  d E =-.475477E-13
```

```
  FREE ENERGIE OF THE ION-ELECTRON SYSTEM (eV)
  ---------------------------------------------------
  free  energy   TOTEN  =      -802.34046558 eV

  energy  without entropy=     -802.34046558  energy(sigma->0) =     -802.34046558
 POSITION                                       TOTAL-FORCE (eV/Angst)
 -----------------------------------------------------------------------------------
     -8.61924      0.35520     -9.55644        -0.000237     -0.009071      0.081370
     -3.73794      0.35434     -9.55440        -0.003627     -0.006280      0.081838
     -6.17792      7.92826     -9.52542        -0.003432     -0.013359      0.082576
     -6.19305     -4.62099    -10.67995         0.134766      0.171662     -0.073881
     -8.61913      2.96731    -10.65092        -0.000793      0.008017     -0.080532
     -3.73782      2.96646    -10.64888        -0.001325      0.007486     -0.080873
     -6.02086     -0.74980     -2.82187         0.000588     -0.008069      0.080768
     -8.46084      6.82412     -2.79290         0.002459     -0.005775      0.080925
    -10.90217     -0.74894     -2.82391         0.001189     -0.007237      0.080858
    -10.90205      1.86317     -3.91839         0.001419      0.007698     -0.081388
     -6.02075      1.86232     -3.91635         0.001283      0.007891     -0.081328
     -8.46207     -5.71075     -3.94736         0.001593      0.007535     -0.080856
     -9.45643      1.66099    -10.10389        -0.044154      0.001008     -0.001975
     -4.57513      1.66014    -10.10185        -0.044724      0.002600      0.000403
    -14.33774      1.66185    -10.10593        -0.096390     -0.084789      0.035872
    -11.96590      2.79659     -3.06391        -0.016071      0.039612      0.002889
     -7.08460      2.79573     -3.06187        -0.015259      0.040105      0.003127
     -9.52592     -4.77733     -3.09288        -0.015486      0.040382      0.002694
     -5.11562     -3.67327     -9.82515        -0.034880     -0.008562     -0.041613
     -7.55560      3.90065     -9.79618         0.018694      0.039484      0.003210
     -2.67430      3.89980     -9.79414         0.019684      0.037716      0.005393
     -7.08439     -1.68314     -3.67661        -0.017891     -0.039050     -0.003303
     -9.52437      5.89078     -3.64764        -0.016726     -0.037655     -0.002986
    -11.96569     -1.68228     -3.67865        -0.017994     -0.038916     -0.003055
     -7.55539     -0.57822    -10.41092         0.014744     -0.039960     -0.005002
     -2.67409     -0.57908    -10.40888         0.018425     -0.033662     -0.002358
     -5.11407      6.99484    -10.37991         0.012431     -0.038384     -0.001193
    -10.06486      0.55738     -3.37093         0.045036     -0.002401      0.000684
     -5.18356      0.55652     -3.36889         0.044738     -0.002252      0.000333
     -0.30225      0.55566     -3.36685         0.044772     -0.002294      0.000848
     -6.13600      0.87793    -12.08694         0.013878     -0.036585      0.078157
     -1.25469      0.87708    -12.08490         0.007030     -0.042915      0.074707
    -11.01730      0.87879    -12.08898         0.015325     -0.035499      0.077058
     -8.46096     -2.80561     -1.74113        -0.000114     -0.040416     -0.064255
     -3.57965     -2.80647     -1.73909        -0.000450     -0.040041     -0.062753
     -6.01963      4.76746     -1.71011         0.000083     -0.039534     -0.063612
     -6.01911     -3.65537     -5.02756        -0.001181      0.040572      0.063061
     -8.45909      3.91856     -4.99858        -0.000553      0.039798      0.062765
     -3.57778      3.91770     -4.99654         0.000046      0.039855      0.063879
    -11.01867      2.44518     -8.12062         0.007895      0.037399     -0.081508
     -6.13736      2.44432     -8.11858         0.013091      0.036678     -0.078601
     -1.25606      2.44346     -8.11654         0.007167      0.034974     -0.073907
     -8.50263     -0.22681     -5.35421        -0.013002     -0.037058      0.077861
     -3.62132     -0.22766     -5.35217        -0.013763     -0.036090      0.077583
    -13.38393     -0.22595     -5.35625        -0.014106     -0.036365      0.078477
    -11.06034      5.02398    -11.73370        -0.013418      0.025577      0.064410
     -6.17903      5.02312    -11.73166        -0.000551      0.038282      0.063639
     -8.62036     -2.54994    -11.76267         0.000525      0.040720      0.064771
     -6.18090     -1.70104     -8.47421        -0.000311     -0.045512     -0.067244
     -8.62088      5.87288     -8.44523         0.001459     -0.042715     -0.061768
    -11.06221     -1.70019     -8.47625         0.001752     -0.041773     -0.063523
    -13.38530      1.34043     -1.38789        -0.015221      0.035462     -0.077956
     -8.50399      1.33958     -1.38585        -0.014566      0.035488     -0.076977
     -3.62269      1.33872     -1.38381        -0.013845      0.036221     -0.077707
 -----------------------------------------------------------------------------------
    total drift:                               -0.000712      0.001338     -0.000222
```

## Frequencies at the wave vectors that the supercell holds, in THz

These are from before the later check of the soft modes' tests.

(0.333, 0.333, 0.000): 0.86 0.87 0.99 1.06 1.09 1.20 1.24 1.31 1.53 1.56 1.60 1.68 1.72 1.77 1.89 1.90 1.93 1.98 2.28 2.30 2.35 2.39 2.69 2.80 3.31 3.34 4.12 4.18 4.33 4.38 4.66 4.68 4.73 4.77 4.98 5.09 5.16 5.24 5.36 5.41 5.48 5.50 13.70 13.75 15.25 15.40 30.33 30.36 30.45 30.46 50.51 50.63 51.35 51.44

Further known sources of error: the form of the fit or interpolation.
